# Phonons of S513 in DFT: YScAl16Hg2O28

Calculated with VASP (r²SCAN+rVV10) and phonopy.

## The displacements

| Run | Atom | Displacement (Å) | Energy above the undisplaced cell (meV) | Restoring force over displacement (eV/Å²) | Electronic steps |
| --- | --- | --- | --- | --- | --- |
| 1 | O 1 | 0.0101 0.0172 −0.0000 | 3.05 | 15.341 | 11 |
| 2 | O 1 | −0.0023 −0.0059 0.0190 | 3.58 | 18.320 | 11 |
| 3 | O 1 | 0.0133 −0.0150 −0.0000 | 4.71 | 23.432 | 11 |
| 4 | O 3 | 0.0101 0.0172 −0.0000 | 4.90 | 24.585 | 11 |
| 5 | O 3 | −0.0023 −0.0059 0.0190 | 4.33 | 21.353 | 11 |
| 6 | O 3 | 0.0133 −0.0150 −0.0000 | 2.80 | 13.988 | 11 |
| 7 | O 5 | 0.0101 0.0172 −0.0000 | 2.99 | 14.779 | 11 |
| 8 | O 5 | −0.0023 −0.0059 0.0190 | 3.54 | 17.289 | 11 |
| 9 | O 5 | 0.0133 −0.0150 −0.0000 | 4.57 | 22.891 | 11 |
| 10 | O 7 | 0.0101 0.0172 −0.0000 | 4.88 | 24.546 | 11 |
| 11 | O 7 | −0.0023 −0.0059 0.0190 | 4.08 | 20.584 | 11 |
| 12 | O 7 | 0.0133 −0.0150 −0.0000 | 3.04 | 15.031 | 11 |
| 13 | O 9 | 0.0101 0.0172 −0.0000 | 3.27 | 16.387 | 11 |
| 14 | O 9 | −0.0023 −0.0059 0.0190 | 4.52 | 22.613 | 11 |
| 15 | O 9 | 0.0133 −0.0150 −0.0000 | 2.47 | 12.221 | 11 |
| 16 | O 11 | 0.0101 0.0172 −0.0000 | 3.09 | 15.765 | 9 |
| 17 | O 11 | −0.0023 −0.0059 0.0190 | 1.91 | 9.785 | 11 |
| 18 | O 11 | 0.0133 −0.0150 −0.0000 | 3.56 | 17.372 | 11 |
| 19 | O 13 | 0.0101 0.0172 −0.0000 | 3.27 | 16.136 | 11 |
| 20 | O 13 | −0.0023 −0.0059 0.0190 | 4.65 | 23.239 | 11 |
| 21 | O 13 | 0.0133 −0.0150 −0.0000 | 2.60 | 13.033 | 11 |
| 22 | O 15 | 0.0101 0.0172 −0.0000 | 3.41 | 17.013 | 11 |
| 23 | O 15 | −0.0023 −0.0059 0.0190 | 1.84 | 9.866 | 11 |
| 24 | O 15 | 0.0133 −0.0150 −0.0000 | 3.84 | 19.527 | 11 |
| 25 | O 17 | 0.0101 0.0172 −0.0000 | 2.59 | 13.011 | 11 |
| 26 | O 17 | −0.0023 −0.0059 0.0190 | 3.64 | 18.704 | 11 |
| 27 | O 17 | 0.0133 −0.0150 −0.0000 | 4.09 | 20.431 | 11 |
| 28 | O 19 | 0.0101 0.0172 −0.0000 | 3.99 | 20.348 | 11 |
| 29 | O 19 | −0.0023 −0.0059 0.0190 | 2.55 | 11.832 | 11 |
| 30 | O 19 | 0.0133 −0.0150 −0.0000 | 3.83 | 19.274 | 11 |
| 31 | O 21 | 0.0101 0.0172 −0.0000 | 2.27 | 11.659 | 11 |
| 32 | O 21 | −0.0023 −0.0059 0.0190 | 2.95 | 14.900 | 11 |
| 33 | O 21 | 0.0133 −0.0150 −0.0000 | 4.09 | 19.901 | 11 |
| 34 | O 23 | 0.0101 0.0172 −0.0000 | 2.52 | 12.324 | 11 |
| 35 | O 23 | −0.0023 −0.0059 0.0190 | 3.54 | 18.128 | 11 |
| 36 | O 23 | 0.0133 −0.0150 −0.0000 | 1.92 | 10.103 | 11 |
| 37 | O 25 | 0.0101 0.0172 −0.0000 | 5.17 | 25.658 | 11 |
| 38 | O 25 | −0.0023 −0.0059 0.0190 | 1.51 | 7.408 | 11 |
| 39 | O 25 | 0.0133 −0.0150 −0.0000 | 4.35 | 21.420 | 11 |
| 40 | O 27 | 0.0101 0.0172 −0.0000 | 2.49 | 11.805 | 11 |
| 41 | O 27 | −0.0023 −0.0059 0.0190 | 2.91 | 14.373 | 11 |
| 42 | O 27 | 0.0133 −0.0150 −0.0000 | 1.73 | 8.951 | 11 |
| 43 | O 29 | 0.0101 0.0172 −0.0000 | 2.90 | 14.770 | 11 |
| 44 | O 29 | −0.0023 −0.0059 0.0190 | 4.39 | 21.975 | 11 |
| 45 | O 29 | 0.0133 −0.0150 −0.0000 | 4.44 | 21.808 | 11 |
| 46 | O 31 | 0.0101 0.0172 −0.0000 | 4.92 | 24.329 | 11 |
| 47 | O 31 | −0.0023 −0.0059 0.0190 | 3.37 | 16.266 | 11 |
| 48 | O 31 | 0.0133 −0.0150 −0.0000 | 3.44 | 17.347 | 11 |
| 49 | O 33 | 0.0101 0.0172 −0.0000 | 2.94 | 14.380 | 11 |
| 50 | O 33 | −0.0023 −0.0059 0.0190 | 4.10 | 20.370 | 11 |
| 51 | O 33 | 0.0133 −0.0150 −0.0000 | 4.42 | 22.342 | 11 |
| 52 | O 35 | 0.0101 0.0172 −0.0000 | 5.05 | 25.205 | 11 |
| 53 | O 35 | −0.0023 −0.0059 0.0190 | 3.86 | 19.794 | 11 |
| 54 | O 35 | 0.0133 −0.0150 −0.0000 | 3.25 | 16.073 | 11 |
| 55 | O 37 | 0.0101 0.0172 −0.0000 | 3.84 | 18.819 | 11 |
| 56 | O 37 | −0.0023 −0.0059 0.0190 | 5.53 | 27.703 | 11 |
| 57 | O 37 | 0.0133 −0.0150 −0.0000 | 2.50 | 13.090 | 11 |
| 58 | O 39 | 0.0101 0.0172 −0.0000 | 3.61 | 17.993 | 11 |
| 59 | O 39 | −0.0023 −0.0059 0.0190 | 1.83 | 9.427 | 11 |
| 60 | O 39 | 0.0133 −0.0150 −0.0000 | 4.16 | 20.905 | 11 |
| 61 | O 41 | 0.0101 0.0172 −0.0000 | 3.65 | 17.494 | 11 |
| 62 | O 41 | −0.0023 −0.0059 0.0190 | 5.50 | 26.707 | 11 |
| 63 | O 41 | 0.0133 −0.0150 −0.0000 | 2.90 | 13.892 | 11 |
| 64 | O 43 | 0.0101 0.0172 −0.0000 | 3.18 | 15.486 | 11 |
| 65 | O 43 | −0.0023 −0.0059 0.0190 | 1.92 | 9.402 | 11 |
| 66 | O 43 | 0.0133 −0.0150 −0.0000 | 3.63 | 18.519 | 11 |
| 67 | O 45 | 0.0101 0.0172 −0.0000 | 2.69 | 13.821 | 11 |
| 68 | O 45 | −0.0023 −0.0059 0.0190 | 4.26 | 22.143 | 9 |
| 69 | O 45 | 0.0133 −0.0150 −0.0000 | 4.20 | 20.394 | 11 |
| 70 | O 47 | 0.0101 0.0172 −0.0000 | 2.62 | 13.217 | 11 |
| 71 | O 47 | −0.0023 −0.0059 0.0190 | 4.63 | 22.587 | 11 |
| 72 | O 47 | 0.0133 −0.0150 −0.0000 | 2.36 | 12.046 | 11 |
| 73 | O 49 | 0.0101 0.0172 −0.0000 | 2.77 | 13.982 | 11 |
| 74 | O 49 | −0.0023 −0.0059 0.0190 | 4.56 | 22.557 | 11 |
| 75 | O 49 | 0.0133 −0.0150 −0.0000 | 4.13 | 20.429 | 11 |
| 76 | O 51 | 0.0101 0.0172 −0.0000 | 2.73 | 13.559 | 11 |
| 77 | O 51 | −0.0023 −0.0059 0.0190 | 4.44 | 22.468 | 11 |
| 78 | O 51 | 0.0133 −0.0150 −0.0000 | 2.62 | 13.049 | 11 |
| 79 | O 53 | 0.0101 0.0172 −0.0000 | 4.97 | 25.037 | 11 |
| 80 | O 53 | −0.0023 −0.0059 0.0190 | 1.42 | 6.392 | 11 |
| 81 | O 53 | 0.0133 −0.0150 −0.0000 | 4.47 | 22.140 | 11 |
| 82 | O 55 | 0.0101 0.0172 −0.0000 | 4.42 | 21.943 | 11 |
| 83 | O 55 | −0.0023 −0.0059 0.0190 | 1.54 | 8.479 | 11 |
| 84 | O 55 | 0.0133 −0.0150 −0.0000 | 3.71 | 18.866 | 11 |
| 85 | Al 57 | 0.0101 0.0172 −0.0000 | 5.68 | 28.606 | 11 |
| 86 | Al 57 | −0.0023 −0.0059 0.0190 | 5.00 | 24.345 | 11 |
| 87 | Al 57 | 0.0133 −0.0150 −0.0000 | 5.34 | 26.757 | 11 |
| 88 | Al 59 | 0.0101 0.0172 −0.0000 | 5.01 | 24.877 | 11 |
| 89 | Al 59 | −0.0023 −0.0059 0.0190 | 4.82 | 23.728 | 11 |
| 90 | Al 59 | 0.0133 −0.0150 −0.0000 | 5.22 | 26.095 | 11 |
| 91 | Al 61 | 0.0101 0.0172 −0.0000 | 4.72 | 23.651 | 11 |
| 92 | Al 61 | −0.0023 −0.0059 0.0190 | 5.39 | 26.987 | 11 |
| 93 | Al 61 | 0.0133 −0.0150 −0.0000 | 4.88 | 24.220 | 11 |
| 94 | Al 63 | 0.0101 0.0172 −0.0000 | 4.40 | 21.809 | 11 |
| 95 | Al 63 | −0.0023 −0.0059 0.0190 | 5.74 | 28.553 | 11 |
| 96 | Al 63 | 0.0133 −0.0150 −0.0000 | 4.51 | 22.844 | 11 |
| 97 | Al 65 | 0.0101 0.0172 −0.0000 | 4.05 | 20.119 | 11 |
| 98 | Al 65 | −0.0023 −0.0059 0.0190 | 3.95 | 19.943 | 11 |
| 99 | Al 65 | 0.0133 −0.0150 −0.0000 | 4.17 | 21.137 | 11 |
| 100 | Al 67 | 0.0101 0.0172 −0.0000 | 4.43 | 22.006 | 11 |
| 101 | Al 67 | −0.0023 −0.0059 0.0190 | 4.20 | 20.720 | 11 |
| 102 | Al 67 | 0.0133 −0.0150 −0.0000 | 3.74 | 18.423 | 11 |
| 103 | Al 69 | 0.0101 0.0172 −0.0000 | 3.94 | 19.964 | 11 |
| 104 | Al 69 | −0.0023 −0.0059 0.0190 | 4.29 | 21.127 | 11 |
| 105 | Al 69 | 0.0133 −0.0150 −0.0000 | 4.06 | 19.743 | 11 |
| 106 | Al 71 | 0.0101 0.0172 −0.0000 | 4.57 | 23.047 | 11 |
| 107 | Al 71 | −0.0023 −0.0059 0.0190 | 4.06 | 20.517 | 11 |
| 108 | Al 71 | 0.0133 −0.0150 −0.0000 | 3.70 | 18.483 | 11 |
| 109 | Al 73 | 0.0101 0.0172 −0.0000 | 4.61 | 23.020 | 11 |
| 110 | Al 73 | −0.0023 −0.0059 0.0190 | 5.31 | 26.785 | 11 |
| 111 | Al 73 | 0.0133 −0.0150 −0.0000 | 4.55 | 22.840 | 11 |
| 112 | Al 75 | 0.0101 0.0172 −0.0000 | 4.41 | 21.793 | 11 |
| 113 | Al 75 | −0.0023 −0.0059 0.0190 | 5.43 | 27.155 | 11 |
| 114 | Al 75 | 0.0133 −0.0150 −0.0000 | 4.80 | 23.996 | 11 |
| 115 | Al 77 | 0.0101 0.0172 −0.0000 | 4.66 | 23.025 | 11 |
| 116 | Al 77 | −0.0023 −0.0059 0.0190 | 4.70 | 23.629 | 11 |
| 117 | Al 77 | 0.0133 −0.0150 −0.0000 | 4.89 | 24.529 | 11 |
| 118 | Al 79 | 0.0101 0.0172 −0.0000 | 5.03 | 24.863 | 11 |
| 119 | Al 79 | −0.0023 −0.0059 0.0190 | 4.40 | 22.019 | 9 |
| 120 | Al 79 | 0.0133 −0.0150 −0.0000 | 5.26 | 26.510 | 11 |
| 121 | Al 81 | 0.0101 0.0172 −0.0000 | 4.23 | 20.700 | 11 |
| 122 | Al 81 | −0.0023 −0.0059 0.0190 | 3.61 | 17.838 | 11 |
| 123 | Al 81 | 0.0133 −0.0150 −0.0000 | 4.53 | 23.181 | 11 |
| 124 | Al 83 | 0.0101 0.0172 −0.0000 | 3.77 | 18.646 | 11 |
| 125 | Al 83 | −0.0023 −0.0059 0.0190 | 3.78 | 19.102 | 11 |
| 126 | Al 83 | 0.0133 −0.0150 −0.0000 | 3.87 | 19.127 | 11 |
| 127 | Al 85 | 0.0101 0.0172 −0.0000 | 4.08 | 20.462 | 11 |
| 128 | Al 85 | −0.0023 −0.0059 0.0190 | 3.72 | 18.465 | 11 |
| 129 | Al 85 | 0.0133 −0.0150 −0.0000 | 4.32 | 21.582 | 11 |
| 130 | Al 87 | 0.0101 0.0172 −0.0000 | 3.94 | 19.954 | 11 |
| 131 | Al 87 | −0.0023 −0.0059 0.0190 | 3.54 | 17.560 | 11 |
| 132 | Al 87 | 0.0133 −0.0150 −0.0000 | 3.78 | 19.170 | 9 |
| 133 | Sc 89 | 0.0101 0.0172 −0.0000 | 2.17 | 10.444 | 11 |
| 134 | Sc 89 | −0.0023 −0.0059 0.0190 | 2.39 | 12.637 | 11 |
| 135 | Sc 89 | 0.0133 −0.0150 −0.0000 | 2.59 | 12.874 | 11 |
| 136 | Y 91 | 0.0101 0.0172 −0.0000 | 2.04 | 10.084 | 11 |
| 137 | Y 91 | −0.0023 −0.0059 0.0190 | 1.95 | 10.074 | 11 |
| 138 | Y 91 | 0.0133 −0.0150 −0.0000 | 1.85 | 9.520 | 11 |
| 139 | Hg 93 | 0.0101 0.0172 −0.0000 | 1.58 | 7.590 | 11 |
| 140 | Hg 93 | −0.0023 −0.0059 0.0190 | 1.20 | 7.330 | 11 |
| 141 | Hg 93 | 0.0133 −0.0150 −0.0000 | 1.32 | 6.750 | 11 |
| 142 | Hg 95 | 0.0101 0.0172 −0.0000 | 1.20 | 8.444 | 11 |
| 143 | Hg 95 | −0.0023 −0.0059 0.0190 | 2.03 | 8.396 | 11 |
| 144 | Hg 95 | 0.0133 −0.0150 −0.0000 | 1.58 | 7.374 | 11 |
| 145 | O 1 | −0.0101 −0.0172 0.0000 | 3.04 | 15.076 | 11 |
| 146 | O 1 | 0.0023 0.0059 −0.0190 | 3.55 | 17.299 | 11 |
| 147 | O 1 | −0.0133 0.0150 0.0000 | 4.63 | 23.151 | 11 |
| 148 | O 3 | −0.0101 −0.0172 0.0000 | 5.17 | 25.669 | 11 |
| 149 | O 3 | 0.0023 0.0059 −0.0190 | 4.48 | 22.607 | 11 |
| 150 | O 3 | −0.0133 0.0150 0.0000 | 2.76 | 13.803 | 11 |
| 151 | O 5 | −0.0101 −0.0172 0.0000 | 2.98 | 15.060 | 11 |
| 152 | O 5 | 0.0023 0.0059 −0.0190 | 3.58 | 18.265 | 11 |
| 153 | O 5 | −0.0133 0.0150 0.0000 | 4.66 | 23.153 | 11 |
| 154 | O 7 | −0.0101 −0.0172 0.0000 | 4.78 | 23.660 | 11 |
| 155 | O 7 | 0.0023 0.0059 −0.0190 | 3.94 | 19.493 | 11 |
| 156 | O 7 | −0.0133 0.0150 0.0000 | 3.01 | 15.199 | 11 |
| 157 | O 9 | −0.0101 −0.0172 0.0000 | 3.18 | 15.809 | 11 |
| 158 | O 9 | 0.0023 0.0059 −0.0190 | 4.54 | 22.708 | 11 |
| 159 | O 9 | −0.0133 0.0150 0.0000 | 2.52 | 12.685 | 11 |
| 160 | O 11 | −0.0101 −0.0172 0.0000 | 3.17 | 15.557 | 11 |
| 161 | O 11 | 0.0023 0.0059 −0.0190 | 2.01 | 9.777 | 11 |
| 162 | O 11 | −0.0133 0.0150 0.0000 | 3.40 | 17.458 | 11 |
| 163 | O 13 | −0.0101 −0.0172 0.0000 | 3.31 | 16.715 | 11 |
| 164 | O 13 | 0.0023 0.0059 −0.0190 | 4.66 | 23.343 | 11 |
| 165 | O 13 | −0.0133 0.0150 0.0000 | 2.52 | 12.538 | 11 |
| 166 | O 15 | −0.0101 −0.0172 0.0000 | 3.51 | 17.523 | 11 |
| 167 | O 15 | 0.0023 0.0059 −0.0190 | 2.12 | 9.920 | 11 |
| 168 | O 15 | −0.0133 0.0150 0.0000 | 3.95 | 19.369 | 11 |
| 169 | O 17 | −0.0101 −0.0172 0.0000 | 2.60 | 12.993 | 9 |
| 170 | O 17 | 0.0023 0.0059 −0.0190 | 3.79 | 18.461 | 11 |
| 171 | O 17 | −0.0133 0.0150 0.0000 | 4.22 | 21.074 | 11 |
| 172 | O 19 | −0.0101 −0.0172 0.0000 | 4.21 | 20.677 | 11 |
| 173 | O 19 | 0.0023 0.0059 −0.0190 | 2.09 | 11.401 | 11 |
| 174 | O 19 | −0.0133 0.0150 0.0000 | 3.93 | 19.543 | 11 |
| 175 | O 21 | −0.0101 −0.0172 0.0000 | 2.42 | 11.760 | 11 |
| 176 | O 21 | 0.0023 0.0059 −0.0190 | 3.03 | 15.017 | 11 |
| 177 | O 21 | −0.0133 0.0150 0.0000 | 3.75 | 19.234 | 11 |
| 178 | O 23 | −0.0101 −0.0172 0.0000 | 2.44 | 12.456 | 11 |
| 179 | O 23 | 0.0023 0.0059 −0.0190 | 3.66 | 17.891 | 11 |
| 180 | O 23 | −0.0133 0.0150 0.0000 | 2.08 | 9.921 | 11 |
| 181 | O 25 | −0.0101 −0.0172 0.0000 | 5.20 | 26.112 | 11 |
| 182 | O 25 | 0.0023 0.0059 −0.0190 | 1.46 | 7.452 | 11 |
| 183 | O 25 | −0.0133 0.0150 0.0000 | 4.28 | 21.702 | 11 |
| 184 | O 27 | −0.0101 −0.0172 0.0000 | 2.21 | 11.658 | 11 |
| 185 | O 27 | 0.0023 0.0059 −0.0190 | 2.87 | 14.471 | 11 |
| 186 | O 27 | −0.0133 0.0150 0.0000 | 1.90 | 9.222 | 11 |
| 187 | O 29 | −0.0101 −0.0172 0.0000 | 2.94 | 14.446 | 11 |
| 188 | O 29 | 0.0023 0.0059 −0.0190 | 4.18 | 20.778 | 11 |
| 189 | O 29 | −0.0133 0.0150 0.0000 | 4.26 | 21.616 | 11 |
| 190 | O 31 | −0.0101 −0.0172 0.0000 | 5.00 | 25.180 | 11 |
| 191 | O 31 | 0.0023 0.0059 −0.0190 | 3.33 | 17.182 | 11 |
| 192 | O 31 | −0.0133 0.0150 0.0000 | 3.49 | 17.287 | 11 |
| 193 | O 33 | −0.0101 −0.0172 0.0000 | 2.87 | 14.659 | 11 |
| 194 | O 33 | 0.0023 0.0059 −0.0190 | 4.30 | 21.571 | 11 |
| 195 | O 33 | −0.0133 0.0150 0.0000 | 4.58 | 22.566 | 11 |
| 196 | O 35 | −0.0101 −0.0172 0.0000 | 4.85 | 24.224 | 11 |
| 197 | O 35 | 0.0023 0.0059 −0.0190 | 3.85 | 18.671 | 11 |
| 198 | O 35 | −0.0133 0.0150 0.0000 | 3.22 | 16.227 | 11 |
| 199 | O 37 | −0.0101 −0.0172 0.0000 | 3.57 | 18.174 | 11 |
| 200 | O 37 | 0.0023 0.0059 −0.0190 | 5.52 | 27.513 | 11 |
| 201 | O 37 | −0.0133 0.0150 0.0000 | 2.85 | 13.635 | 11 |
| 202 | O 39 | −0.0101 −0.0172 0.0000 | 3.47 | 17.361 | 11 |
| 203 | O 39 | 0.0023 0.0059 −0.0190 | 1.95 | 9.469 | 11 |
| 204 | O 39 | −0.0133 0.0150 0.0000 | 4.22 | 21.009 | 11 |
| 205 | O 41 | −0.0101 −0.0172 0.0000 | 3.48 | 18.137 | 11 |
| 206 | O 41 | 0.0023 0.0059 −0.0190 | 5.15 | 26.532 | 11 |
| 207 | O 41 | −0.0133 0.0150 0.0000 | 2.55 | 13.342 | 11 |
| 208 | O 43 | −0.0101 −0.0172 0.0000 | 3.11 | 15.951 | 11 |
| 209 | O 43 | 0.0023 0.0059 −0.0190 | 1.84 | 9.391 | 11 |
| 210 | O 43 | −0.0133 0.0150 0.0000 | 3.76 | 18.425 | 11 |
| 211 | O 45 | −0.0101 −0.0172 0.0000 | 2.85 | 13.859 | 11 |
| 212 | O 45 | 0.0023 0.0059 −0.0190 | 4.47 | 21.565 | 11 |
| 213 | O 45 | −0.0133 0.0150 0.0000 | 4.01 | 20.600 | 11 |
| 214 | O 47 | −0.0101 −0.0172 0.0000 | 2.69 | 13.299 | 11 |
| 215 | O 47 | 0.0023 0.0059 −0.0190 | 4.52 | 23.089 | 11 |
| 216 | O 47 | −0.0133 0.0150 0.0000 | 2.53 | 12.408 | 11 |
| 217 | O 49 | −0.0101 −0.0172 0.0000 | 2.82 | 13.932 | 11 |
| 218 | O 49 | 0.0023 0.0059 −0.0190 | 4.58 | 23.097 | 11 |
| 219 | O 49 | −0.0133 0.0150 0.0000 | 3.99 | 20.107 | 11 |
| 220 | O 51 | −0.0101 −0.0172 0.0000 | 2.68 | 13.481 | 11 |
| 221 | O 51 | 0.0023 0.0059 −0.0190 | 4.45 | 21.892 | 11 |
| 222 | O 51 | −0.0133 0.0150 0.0000 | 2.53 | 12.669 | 11 |
| 223 | O 53 | −0.0101 −0.0172 0.0000 | 4.96 | 24.529 | 11 |
| 224 | O 53 | 0.0023 0.0059 −0.0190 | 1.14 | 6.363 | 11 |
| 225 | O 53 | −0.0133 0.0150 0.0000 | 4.37 | 21.991 | 11 |
| 226 | O 55 | −0.0101 −0.0172 0.0000 | 4.30 | 21.631 | 11 |
| 227 | O 55 | 0.0023 0.0059 −0.0190 | 1.89 | 8.639 | 11 |
| 228 | O 55 | −0.0133 0.0150 0.0000 | 3.77 | 18.511 | 11 |
| 229 | Al 57 | −0.0101 −0.0172 0.0000 | 5.53 | 27.340 | 11 |
| 230 | Al 57 | 0.0023 0.0059 −0.0190 | 4.73 | 24.227 | 11 |
| 231 | Al 57 | −0.0133 0.0150 0.0000 | 5.38 | 26.761 | 11 |
| 232 | Al 59 | −0.0101 −0.0172 0.0000 | 5.20 | 26.098 | 11 |
| 233 | Al 59 | 0.0023 0.0059 −0.0190 | 4.67 | 23.620 | 11 |
| 234 | Al 59 | −0.0133 0.0150 0.0000 | 5.23 | 26.109 | 11 |
| 235 | Al 61 | −0.0101 −0.0172 0.0000 | 4.74 | 23.568 | 11 |
| 236 | Al 61 | 0.0023 0.0059 −0.0190 | 5.39 | 26.875 | 11 |
| 237 | Al 61 | −0.0133 0.0150 0.0000 | 4.85 | 24.384 | 11 |
| 238 | Al 63 | −0.0101 −0.0172 0.0000 | 4.31 | 21.670 | 11 |
| 239 | Al 63 | 0.0023 0.0059 −0.0190 | 5.69 | 28.489 | 11 |
| 240 | Al 63 | −0.0133 0.0150 0.0000 | 4.61 | 22.711 | 11 |
| 241 | Al 65 | −0.0101 −0.0172 0.0000 | 3.99 | 20.085 | 11 |
| 242 | Al 65 | 0.0023 0.0059 −0.0190 | 3.99 | 19.793 | 11 |
| 243 | Al 65 | −0.0133 0.0150 0.0000 | 4.19 | 20.647 | 11 |
| 244 | Al 67 | −0.0101 −0.0172 0.0000 | 4.52 | 22.708 | 11 |
| 245 | Al 67 | 0.0023 0.0059 −0.0190 | 4.11 | 20.813 | 11 |
| 246 | Al 67 | −0.0133 0.0150 0.0000 | 3.65 | 18.519 | 11 |
| 247 | Al 69 | −0.0101 −0.0172 0.0000 | 4.07 | 20.095 | 11 |
| 248 | Al 69 | 0.0023 0.0059 −0.0190 | 4.16 | 21.198 | 11 |
| 249 | Al 69 | −0.0133 0.0150 0.0000 | 3.94 | 20.233 | 11 |
| 250 | Al 71 | −0.0101 −0.0172 0.0000 | 4.49 | 22.200 | 11 |
| 251 | Al 71 | 0.0023 0.0059 −0.0190 | 4.10 | 20.338 | 11 |
| 252 | Al 71 | −0.0133 0.0150 0.0000 | 3.67 | 18.405 | 11 |
| 253 | Al 73 | −0.0101 −0.0172 0.0000 | 4.30 | 21.483 | 11 |
| 254 | Al 73 | 0.0023 0.0059 −0.0190 | 5.43 | 26.805 | 11 |
| 255 | Al 73 | −0.0133 0.0150 0.0000 | 4.60 | 22.842 | 11 |
| 256 | Al 75 | −0.0101 −0.0172 0.0000 | 4.63 | 23.362 | 11 |
| 257 | Al 75 | 0.0023 0.0059 −0.0190 | 5.46 | 27.161 | 11 |
| 258 | Al 75 | −0.0133 0.0150 0.0000 | 4.81 | 23.974 | 11 |
| 259 | Al 77 | −0.0101 −0.0172 0.0000 | 4.61 | 23.259 | 11 |
| 260 | Al 77 | 0.0023 0.0059 −0.0190 | 4.78 | 23.779 | 11 |
| 261 | Al 77 | −0.0133 0.0150 0.0000 | 4.96 | 24.695 | 11 |
| 262 | Al 79 | −0.0101 −0.0172 0.0000 | 4.92 | 24.833 | 11 |
| 263 | Al 79 | 0.0023 0.0059 −0.0190 | 4.43 | 22.127 | 11 |
| 264 | Al 79 | −0.0133 0.0150 0.0000 | 5.32 | 26.305 | 11 |
| 265 | Al 81 | −0.0101 −0.0172 0.0000 | 4.05 | 20.733 | 11 |
| 266 | Al 81 | 0.0023 0.0059 −0.0190 | 3.72 | 18.812 | 11 |
| 267 | Al 81 | −0.0133 0.0150 0.0000 | 4.65 | 22.756 | 11 |
| 268 | Al 83 | −0.0101 −0.0172 0.0000 | 3.79 | 19.110 | 11 |
| 269 | Al 83 | 0.0023 0.0059 −0.0190 | 3.75 | 18.604 | 11 |
| 270 | Al 83 | −0.0133 0.0150 0.0000 | 3.85 | 19.487 | 11 |
| 271 | Al 85 | −0.0101 −0.0172 0.0000 | 4.11 | 20.575 | 11 |
| 272 | Al 85 | 0.0023 0.0059 −0.0190 | 3.56 | 17.963 | 11 |
| 273 | Al 85 | −0.0133 0.0150 0.0000 | 4.35 | 21.803 | 11 |
| 274 | Al 87 | −0.0101 −0.0172 0.0000 | 3.97 | 19.622 | 11 |
| 275 | Al 87 | 0.0023 0.0059 −0.0190 | 3.66 | 18.464 | 11 |
| 276 | Al 87 | −0.0133 0.0150 0.0000 | 3.81 | 18.887 | 11 |
| 277 | Sc 89 | −0.0101 −0.0172 0.0000 | 1.94 | 10.116 | 11 |
| 278 | Sc 89 | 0.0023 0.0059 −0.0190 | 2.79 | 13.276 | 11 |
| 279 | Sc 89 | −0.0133 0.0150 0.0000 | 2.55 | 12.825 | 11 |
| 280 | Y 91 | −0.0101 −0.0172 0.0000 | 2.04 | 10.309 | 11 |
| 281 | Y 91 | 0.0023 0.0059 −0.0190 | 2.02 | 9.769 | 11 |
| 282 | Y 91 | −0.0133 0.0150 0.0000 | 1.95 | 9.501 | 11 |
| 283 | Hg 93 | −0.0101 −0.0172 0.0000 | 1.44 | 7.562 | 11 |
| 284 | Hg 93 | 0.0023 0.0059 −0.0190 | 1.70 | 7.246 | 11 |
| 285 | Hg 93 | −0.0133 0.0150 0.0000 | 1.37 | 6.795 | 9 |
| 286 | Hg 95 | −0.0101 −0.0172 0.0000 | 2.16 | 8.405 | 11 |
| 287 | Hg 95 | 0.0023 0.0059 −0.0190 | 1.34 | 8.541 | 11 |
| 288 | Hg 95 | −0.0133 0.0150 0.0000 | 1.35 | 7.327 | 11 |

## The run that the report quotes

```
DAV:   5    -0.109940311053E+04    0.92258E-03   -0.12673E-02 10936   0.428E-01    0.325E-01
DAV:   6    -0.109940277831E+04    0.33222E-03   -0.18030E-03 10616   0.167E-01    0.209E-01
DAV:   7    -0.109940288403E+04   -0.10572E-03   -0.24973E-04 10816   0.872E-02    0.547E-02
DAV:   8    -0.109940285573E+04    0.28303E-04   -0.72567E-05 10488   0.316E-02    0.265E-02
DAV:   9    -0.109940285258E+04    0.31453E-05   -0.85637E-06  5760   0.173E-02    0.210E-02
DAV:  10    -0.109940284002E+04    0.12561E-04   -0.57508E-06  4952   0.103E-02    0.752E-03
DAV:  11    -0.109940284092E+04   -0.89775E-06   -0.16585E-06  4416   0.104E-02
   1 F= -.10994028E+04 E0= -.10994028E+04  d E =-.171971E-19
```

```
  FREE ENERGIE OF THE ION-ELECTRON SYSTEM (eV)
  ---------------------------------------------------
  free  energy   TOTEN  =     -1099.40284092 eV

  energy  without entropy=    -1099.40284092  energy(sigma->0) =    -1099.40284092
 POSITION                                       TOTAL-FORCE (eV/Angst)
 -----------------------------------------------------------------------------------
      2.29913      1.40976      8.78849        -0.004410      0.000980     -0.000322
      3.52278     -6.79063      8.78843         0.013445      0.001283     -0.006924
      6.02021     -6.42171      7.57365        -0.035777     -0.038103      0.134428
      4.79656      1.77868      7.57371         0.000042      0.001397      0.001284
      3.61481      2.32485      5.24010        -0.002121     -0.001899      0.002938
      4.83846     -5.87554      5.24004         0.004286     -0.014054      0.050636
      8.38195     -6.27692      6.43140        -0.002670     -0.017626      0.047709
      7.15829      1.92347      6.43146        -0.002869      0.000353      0.005675
      0.56391     -0.27865      7.62990        -0.010364      0.016176      0.000194
      6.59899     -0.27873      7.62909         0.000946      0.001489      0.001446
      6.56114     -7.82749      5.35520        -0.005162     -0.011316      0.045034
      5.33749      0.37290      5.35527        -0.002741      0.003767      0.004405
      6.63312     -4.20027      6.42468        -0.011354     -0.019681      0.058237
      5.40947      4.00012      6.42475        -0.001663     -0.001688      0.001464
      7.80745     -4.89267      8.65630        -0.009939     -0.017402     -0.002476
      1.77238     -4.89259      8.65711         0.005673     -0.002961      0.006358
      4.13440     -0.91392      8.74850        -0.001153      0.002072      0.001432
      5.35806     -9.11431      8.74843         0.002580      0.012885     -0.006487
      9.94778     -1.29481      4.01714         0.008355      0.004093     -0.006548
      3.91271     -1.29474      4.01796         0.005145      0.005031     -0.008973
      9.02332     -3.48869      5.35448         0.005832      0.011516      0.013119
      2.98825     -3.48862      5.35530        -0.004565      0.006913      0.008347
      2.92311      3.92897      7.67569        -0.003095     -0.006804      0.001556
      4.14676     -4.27142      7.67563         0.007771     -0.013075      0.003631
      6.24343     -2.72439      8.62036        -0.002785     -0.001028     -0.000082
      0.20836     -2.72431      8.62118        -0.002291      0.003486     -0.003885
      2.99458     -0.27602      6.37030        -0.003639     -0.004850      0.002698
      9.02965     -0.27609      6.36949         0.006628     -0.000117      0.007116
      7.14101     -5.34403      4.19882        -0.027763     -0.028012      0.102704
      5.91736      2.85636      4.19888        -0.002661      0.002939      0.000462
      2.38399      3.26043      2.95236         0.012989      0.001799     -0.012118
      3.60764     -4.93996      2.95230        -0.003222     -0.001404     -0.006749
      8.37425     -4.37396      0.48934        -0.005002      0.002368     -0.016551
      7.15060      3.82643      0.48940         0.002160     -0.002224     -0.002328
      4.64197      3.45468      1.76702        -0.000414      0.000991     -0.000090
      5.86562     -4.74571      1.76695        -0.006513      0.004640     -0.012957
      4.14382      1.24848      2.96849         0.004130     -0.005909     -0.001681
      5.36747     -6.95191      2.96842        -0.006507     -0.018131     -0.011658
      2.90423      1.95769      0.54316        -0.001220      0.001130     -0.001357
      8.93930      1.95762      0.54235        -0.000437      0.000213     -0.001437
     10.14140     -2.75064      1.69586        -0.011059     -0.001182     -0.015877
      4.10633     -2.75056      1.69668        -0.010566     -0.000927     -0.015502
      4.10645      4.76847      4.18850         0.002709     -0.002331     -0.002064
      5.33010     -3.43192      4.18844        -0.012202      0.013993     -0.000448
      1.80245      0.71804      4.25394         0.006698     -0.003219      0.013030
      7.83752      0.71797      4.25313        -0.006182      0.003113      0.007584
      7.67821     -6.61658      1.62882         0.007840     -0.004680     -0.017263
      6.45456      1.58381      1.62888         0.005145     -0.000140     -0.002614
      6.44865     -2.25710      0.41791         0.005701     -0.005518     -0.015060
      5.22500      5.94329      0.41797        -0.000069     -0.000130      0.000017
      7.81488     -3.09268      3.07132         0.002604      0.013286     -0.011629
      1.77981     -3.09261      3.07214        -0.003084     -0.000172     -0.001204
      6.89384     -1.75774      5.49205        -0.000049      0.002953     -0.002228
      0.85877     -1.75767      5.49287        -0.001458      0.003591     -0.003328
     10.34562     -0.20960      0.59880        -0.000869     -0.005751      0.001892
      4.31054     -0.20953      0.59961         0.001207     -0.003263      0.004981
      3.56511      0.52066      7.88013         0.005960     -0.003239     -0.006602
      4.78876     -7.67973      7.88007        -0.040990     -0.042269      0.010952
      2.35480      3.21759      6.15722        -0.001748      0.012959     -0.018500
      3.57846     -4.98280      6.15716        -0.000198      0.002272     -0.021347
      7.79504     -6.69031      8.17622         0.074506     -0.021725      0.072625
      6.57139      1.51008      8.17628        -0.004847      0.000893     -0.000940
      6.59856     -5.98706      5.88639         0.022244      0.170785     -0.547192
      5.37722      2.21928      5.86749         0.001329     -0.001539     -0.003118
      7.20643     -9.24419      9.25929         0.001458     -0.010490      0.014156
      5.98278     -1.04380      9.25935         0.001585     -0.001277      0.002949
      1.13561      0.01726      5.85596         0.007654     -0.007362     -0.026633
      7.17068      0.01718      5.85514        -0.006404      0.002883     -0.006365
      7.16627     -3.42828      4.79190        -0.009502     -0.068400     -0.015838
      1.13120     -3.42820      4.79272        -0.001453      0.003293     -0.003607
      5.99154     -4.46954      8.19138        -0.006268      0.066669      0.030629
      4.76789      3.73085      8.19144         0.001303     -0.000156      0.001453
      8.37971     -6.20925      3.20180        -0.043033      0.019394      0.040311
      7.15606      1.99114      3.20187         0.002654     -0.003445      0.002301
      7.13694     -3.50864      1.47189        -0.001938     -0.004449      0.024306
      5.91329      4.69175      1.47195        -0.000079      0.001912      0.003369
      4.14736      3.00141      3.52928        -0.005623     -0.002877     -0.002003
      5.37101     -5.19898      3.52922         0.066773     -0.023546      0.060894
      2.89102      3.69535      1.14069         0.003007     -0.004417      0.009590
      4.11468     -4.50504      1.14063         0.002270     -0.005829      0.009022
      3.60493      0.46129      4.52363        -0.003267     -0.005102     -0.005601
      9.64000      0.46122      4.52281         0.011434      0.019489     -0.013243
      4.63462      1.50689      1.19497        -0.001828      0.001203      0.003656
      5.85827     -6.69350      1.19490        -0.001625      0.002795      0.016896
     10.66755     -1.95480      0.09565         0.007217      0.001296      0.003207
      4.63248     -1.95473      0.09647        -0.006853      0.003845      0.003079
      9.62316     -3.02446      3.43202        -0.003981     -0.006570      0.002409
      3.58809     -3.02439      3.43284         0.009326     -0.003088      0.004032
     10.95050     -1.80240      5.68551        -0.007282     -0.009632      0.002071
      4.91543     -1.80233      5.68633        -0.004402     -0.007720     -0.000456
      8.24955     -2.50385      7.89799        -0.000424      0.000186     -0.000677
      2.21447     -2.50377      7.89881         0.002540     -0.003795      0.001962
      5.99581     -0.90388      2.78860        -0.001985     -0.004177      0.015469
     -0.03926     -0.90381      2.78941        -0.002264      0.000155      0.012897
      8.34944     -0.57119      1.70588         0.015209      0.022087     -0.006113
      2.31437     -0.57112      1.70670         0.013518      0.020132     -0.008539
 -----------------------------------------------------------------------------------
    total drift:                               -0.001410     -0.005863     -0.004013
```

## Frequencies at the wave vectors that the supercell holds, in THz

(0.500, 0.500, 0.000): 1.80 1.94 2.10 2.17 2.22 2.59 2.80 3.36 3.53 3.88 4.41 4.53 5.19 5.22 5.53 5.62 5.94 6.03 6.30 6.45 6.62 6.80 7.00 7.27 7.31 7.56 7.63 7.94 8.07 8.17 8.45 8.59 8.71 8.77 8.98 9.11 9.31 9.38 9.49 9.54 9.80 9.92 10.02 10.15 10.24 10.37 10.46 10.56 10.58 10.77 10.84 10.91 10.96 11.07 11.17 11.35 11.40 11.63 11.65 11.84 12.12 12.26 12.41 12.50 12.69 12.82 12.94 13.03 13.08 13.11 13.27 13.49 13.64 13.70 13.85 13.96 14.05 14.19 14.38 14.50 14.58 14.97 15.02 15.17 15.27 15.29 15.46 15.55 15.66 15.72 15.82 15.94 16.04 16.19 16.46 16.73 16.82 16.93 17.11 17.32 17.38 17.48 17.61 17.67 17.88 18.05 18.14 18.29 18.46 18.61 18.86 19.12 19.36 19.43 19.61 19.76 20.06 20.15 20.28 20.32 20.41 20.88 20.95 21.16 21.23 21.53 21.80 21.81 22.04 22.26 22.67 23.04 23.17 23.32 23.36 23.65 23.66 23.79 24.73 24.81 25.02 25.16 25.35 25.54

Further known sources of error: the phonons' missing dipole–dipole term.
